# A shear to the peak of the stress for F2-2: Zn3Ga8Co

Its self-consistent runs, the preliminary ones and those for corrections included. Energies and band edges depend on the cutoff and k-points, and different programs and functionals share no zero
| Program | Functional | Cutoff (eV) | Cell | Å³/atom | k-points | Energy (eV) | Pressure (GPa) | Largest force (eV/Å) |
| --- | --- | --- | --- | --- | --- | --- | --- | --- |
| Our DFT code | r2scan+rvv10 | 500 | Co2Zn6Ga16 | 16.287 | 56 | −90835.39128 | −0.002 | 0.0023 |
| Our DFT code | r2scan+rvv10 | 500 | Co2Zn6Ga16 | 16.287 | 127 | −90835.39711 | 0.003 | 0.0376 |
| Our DFT code | r2scan+rvv10 | 500 | Co2Zn6Ga16 | 16.287 | 99 | −90835.39954 | 0.011 | 0.0004 |
| Our DFT code | r2scan+rvv10 | 500 | Co2Zn6Ga16 | 16.450 | 99 | −90835.38578 | −0.837 | 0.0009 |
| Our DFT code | r2scan+rvv10 | 500 | Co2Zn6Ga16 | 16.450 | 99 | −90835.38166 | −0.753 | 0.0007 |
| Our DFT code | r2scan+rvv10 | 500 | Co2Zn6Ga16 | 16.450 | 99 | −90835.38014 | −0.896 | 0.0005 |
| Our DFT code | r2scan+rvv10 | 500 | Co2Zn6Ga16 | 16.287 | 99 | −90835.39620 | 0.029 | 0.0003 |
| Our DFT code | r2scan+rvv10 | 500 | Co2Zn6Ga16 | 16.287 | 99 | −90835.39258 | −0.030 | 0.0013 |
| Our DFT code | r2scan+rvv10 | 500 | Co2Zn6Ga16 | 16.285 | 99 | −90835.40057 | 0.001 | 0.0004 |
| Our DFT code | r2scan+rvv10 | 500 | Co2Zn6Ga16 | 16.280 | 99 | −90835.30783 | 0.171 | 0.0014 |
| Our DFT code | r2scan+rvv10 | 500 | Co2Zn6Ga16 | 16.302 | 99 | −90835.31293 | 0.014 | 0.0009 |
| Our DFT code | r2scan+rvv10 | 500 | Co2Zn6Ga16 | 16.301 | 99 | −90835.31317 | 0.002 | 0.0021 |
| Our DFT code | r2scan+rvv10 | 500 | Co2Zn6Ga16 | 16.301 | 99 | −90835.31320 | −0.002 | 0.0011 |
| Our DFT code | r2scan+rvv10 | 500 | Co2Zn6Ga16 | 16.319 | 99 | −90835.14351 | 0.374 | 0.0009 |
| Our DFT code | r2scan+rvv10 | 500 | Co2Zn6Ga16 | 16.369 | 99 | −90835.15571 | 0.048 | 0.0013 |
| Our DFT code | r2scan+rvv10 | 500 | Co2Zn6Ga16 | 16.383 | 99 | −90835.15608 | −0.012 | 0.0012 |
| Our DFT code | r2scan+rvv10 | 500 | Co2Zn6Ga16 | 16.380 | 99 | −90835.15606 | 0.000 | 0.0007 |
| Our DFT code | r2scan+rvv10 | 500 | Co2Zn6Ga16 | 16.452 | 99 | −90835.02618 | −0.257 | 0.0014 |
| Our DFT code | r2scan+rvv10 | 500 | Co2Zn6Ga16 | 16.449 | 99 | −90835.08959 | −0.139 | 0.0010 |
| Our DFT code | r2scan+rvv10 | 500 | Co2Zn6Ga16 | 16.418 | 99 | −90835.09012 | −0.008 | 0.0015 |
| Our DFT code | r2scan+rvv10 | 500 | Co2Zn6Ga16 | 16.417 | 99 | −90835.09023 | 0.001 | 0.0024 |
| Our DFT code | r2scan+rvv10 | 500 | Co2Zn6Ga16 | 16.342 | 99 | −90835.23554 | 0.022 | 0.0025 |
| Our DFT code | r2scan+rvv10 | 500 | Co2Zn6Ga16 | 16.337 | 99 | −90835.23765 | 0.018 | 0.0014 |
| Our DFT code | r2scan+rvv10 | 500 | Co2Zn6Ga16 | 16.340 | 99 | −90835.23771 | 0.001 | 0.0011 |
| Our DFT code | r2scan+rvv10 | 500 | Co2Zn6Ga16 | 16.398 | 99 | −90835.14697 | 0.139 | 0.0009 |
| Our DFT code | r2scan+rvv10 | 500 | Co2Zn6Ga16 | 16.426 | 99 | −90835.15511 | −0.105 | 0.0018 |
| Our DFT code | r2scan+rvv10 | 500 | Co2Zn6Ga16 | 16.408 | 99 | −90835.15539 | −0.003 | 0.0019 |
| Our DFT code | r2scan+rvv10 | 500 | Co2Zn6Ga16 | 16.407 | 99 | −90835.15540 | −0.000 | 0.0010 |
| Our DFT code | r2scan+rvv10 | 500 | Co2Zn6Ga16 | 16.360 | 99 | −90835.20040 | −0.001 | 0.0023 |
| Our DFT code | r2scan+rvv10 | 500 | Co2Zn6Ga16 | 16.359 | 99 | −90835.20057 | 0.001 | 0.0015 |
| Our DFT code | r2scan+rvv10 | 500 | Co2Zn6Ga16 | 16.359 | 99 | −90835.20055 | 0.001 | 0.0008 |
| Our DFT code | r2scan+rvv10 | 500 | Co2Zn6Ga16 | 16.400 | 99 | −90835.13886 | 0.180 | 0.0013 |
| Our DFT code | r2scan+rvv10 | 500 | Co2Zn6Ga16 | 16.441 | 99 | −90835.16472 | −0.184 | 0.0018 |
| Our DFT code | r2scan+rvv10 | 500 | Co2Zn6Ga16 | 16.408 | 99 | −90835.16534 | 0.000 | 0.0020 |
| Our DFT code | r2scan+rvv10 | 500 | Co2Zn6Ga16 | 16.407 | 99 | −90835.16536 | −0.000 | 0.0010 |
